# A pull to the peak of the stress for F2-2: Si4SnPbO12

Its self-consistent runs, the preliminary ones and those for corrections included. Energies and band edges depend on the cutoff and k-points, and different programs and functionals share no zero. A gap that is reported also takes in k-points off these meshes
| Program | Functional | Cutoff (eV) | Cell | Å³/atom | k-points | Energy (eV) | Band edges on its mesh (eV) | Pressure (GPa) | Largest force (eV/Å) |
| --- | --- | --- | --- | --- | --- | --- | --- | --- | --- |
| Our DFT code | r2scan+rvv10 | 500 | Pb1Sn1Si4O12 | 12.280 | 16 | −27340.83322 | 4.6621 7.3018 | 0.002 | 0.0047 |
| Our DFT code | r2scan+rvv10 | 500 | Pb1Sn1Si4O12 | 12.280 | 54 | −27340.83326 | 4.6547 7.3018 | 0.003 | 0.0047 |
| Our DFT code | r2scan+rvv10 | 500 | Pb1Sn1Si4O12 | 12.334 | 24 | −27340.82063 | 4.5983 7.2685 | −0.483 | 0.0004 |
| Our DFT code | r2scan+rvv10 | 500 | Pb1Sn1Si4O12 | 12.501 | 24 | −27340.80777 | 4.4326 7.0220 | −1.742 | 0.0007 |
| Our DFT code | r2scan+rvv10 | 500 | Pb1Sn1Si4O12 | 12.384 | 24 | −27340.81605 | 4.5610 7.1809 | −0.848 | 0.0017 |
| Our DFT code | r2scan+rvv10 | 500 | Pb1Sn1Si4O12 | 12.333 | 24 | −27340.81518 | 4.6003 7.2643 | −0.509 | 0.0009 |
| Our DFT code | r2scan+rvv10 | 500 | Pb1Sn1Si4O12 | 12.348 | 24 | −27340.82103 | 4.5862 7.2444 | −0.600 | 0.0014 |
| Our DFT code | r2scan+rvv10 | 500 | Pb1Sn1Si4O12 | 12.545 | 24 | −27340.64060 | 4.4138 7.0726 | −2.369 | 0.0017 |
| Our DFT code | r2scan+rvv10 | 500 | Pb1Sn1Si4O12 | 12.794 | 24 | −27340.07933 | 4.2489 6.8261 | −4.671 | 0.0080 |
| Our DFT code | r2scan+rvv10 | 500 | Pb1Sn1Si4O12 | 12.788 | 24 | −27340.07949 | 4.2519 6.8373 | −4.629 | 0.0033 |
| Our DFT code | r2scan+rvv10 | 500 | Pb1Sn1Si4O12 | 13.016 | 24 | −27339.17264 | 4.1429 6.5626 | −6.879 | 0.0086 |
| Our DFT code | r2scan+rvv10 | 500 | Pb1Sn1Si4O12 | 13.227 | 24 | −27337.94281 | 4.0729 6.2442 | −9.075 | 0.0083 |
| Our DFT code | r2scan+rvv10 | 500 | Pb1Sn1Si4O12 | 13.424 | 24 | −27336.41983 | 4.0301 5.8868 | −11.113 | 0.0050 |
| Our DFT code | r2scan+rvv10 | 500 | Pb1Sn1Si4O12 | 13.408 | 24 | −27336.41950 | 4.0413 5.9155 | −11.029 | 0.0028 |
| Our DFT code | r2scan+rvv10 | 500 | Pb1Sn1Si4O12 | 13.572 | 24 | −27334.64813 | 4.0238 5.5703 | −12.663 | 0.0046 |
| Our DFT code | r2scan+rvv10 | 500 | Pb1Sn1Si4O12 | 13.722 | 24 | −27332.70220 | 4.0122 5.2267 | −13.378 | 0.0073 |
| Our DFT code | r2scan+rvv10 | 500 | Pb1Sn1Si4O12 | 13.766 | 24 | −27332.70431 | 3.9741 5.1985 | −13.430 | 0.0092 |
| Our DFT code | r2scan+rvv10 | 500 | Pb1Sn1Si4O12 | 13.911 | 24 | −27334.23565 | 3.3488 4.8317 | 2.032 | 0.0081 |
| Our DFT code | r2scan+rvv10 | 500 | Pb1Sn1Si4O12 | 14.243 | 24 | −27334.27068 | 3.0989 4.4879 | −0.182 | 0.0077 |
| Our DFT code | r2scan+rvv10 | 500 | Pb1Sn1Si4O12 | 14.224 | 24 | −27334.28475 | 3.1147 4.5359 | 0.127 | 0.0073 |
| Our DFT code | r2scan+rvv10 | 500 | Pb1Sn1Si4O12 | 14.297 | 24 | −27334.31368 | 3.0965 4.5737 | 0.298 | 0.0076 |
| Our DFT code | r2scan+rvv10 | 500 | Pb1Sn1Si4O12 | 14.389 | 24 | −27334.32193 | 3.0475 4.5340 | 0.205 | 0.0061 |
| Our DFT code | r2scan+rvv10 | 500 | Pb1Sn1Si4O12 | 14.484 | 24 | −27334.32688 | 2.9750 4.4566 | 0.047 | 0.0033 |
| Our DFT code | r2scan+rvv10 | 500 | Pb1Sn1Si4O12 | 14.565 | 24 | −27334.32968 | 2.9073 4.3715 | −0.121 | 0.0059 |
| Our DFT code | r2scan+rvv10 | 500 | Pb1Sn1Si4O12 | 14.613 | 24 | −27334.33175 | 2.8532 4.3028 | −0.129 | 0.0037 |
| Our DFT code | r2scan+rvv10 | 500 | Pb1Sn1Si4O12 | 14.793 | 24 | −27334.35348 | 2.7845 4.1315 | −0.197 | 0.0095 |
| Our DFT code | r2scan+rvv10 | 500 | Pb1Sn1Si4O12 | 15.067 | 24 | −27334.32532 | 2.7076 3.8549 | −1.746 | 0.0039 |
| Our DFT code | r2scan+rvv10 | 500 | Pb1Sn1Si4O12 | 14.705 | 24 | −27334.37726 | 2.9215 4.2223 | −0.225 | 0.0050 |
| Our DFT code | r2scan+rvv10 | 500 | Pb1Sn1Si4O12 | 13.492 | 24 | −27335.56122 | 4.0316 5.7434 | −11.907 | 0.0028 |
| Our DFT code | r2scan+rvv10 | 500 | Pb1Sn1Si4O12 | 13.649 | 24 | −27333.68972 | 4.0169 5.3969 | −13.286 | 0.0056 |
| Our DFT code | r2scan+rvv10 | 500 | Pb1Sn1Si4O12 | 13.611 | 24 | −27334.17386 | 4.0204 5.4835 | −13.008 | 0.0027 |
| Our DFT code | r2scan+rvv10 | 500 | Pb1Sn1Si4O12 | 13.686 | 24 | −27333.19769 | 4.0131 5.3124 | −13.493 | 0.0053 |
| Our DFT code | r2scan+rvv10 | 500 | Pb1Sn1Si4O12 | 13.709 | 24 | −27333.19757 | 3.9918 5.2997 | −13.526 | 0.0017 |
| Our DFT code | r2scan+rvv10 | 500 | Pb1Sn1Si4O12 | 13.730 | 24 | −27333.19770 | 3.9741 5.2838 | −13.547 | 0.0067 |
| Our DFT code | r2scan+rvv10 | 500 | Pb1Sn1Si4O12 | 14.004 | 24 | −27333.19764 | 3.7609 5.0684 | −13.784 | 0.0051 |
| Our DFT code | r2scan+rvv10 | 500 | Pb1Sn1Si4O12 | 13.829 | 24 | −27333.20140 | 3.8958 5.2161 | −13.534 | 0.0049 |
| Our DFT code | r2scan+rvv10 | 500 | Pb1Sn1Si4O12 | 13.870 | 24 | −27333.20524 | 3.8655 5.1928 | −13.502 | 0.0057 |
| Our DFT code | r2scan+rvv10 | 500 | Pb1Sn1Si4O12 | 13.985 | 24 | −27333.21433 | 3.7923 5.1219 | −13.434 | 0.0031 |
| Our DFT code | r2scan+rvv10 | 500 | Pb1Sn1Si4O12 | 13.914 | 24 | −27333.22010 | 3.8414 5.1831 | −13.285 | 0.0037 |
| Our DFT code | r2scan+rvv10 | 500 | Pb1Sn1Si4O12 | 13.816 | 24 | −27333.23164 | 3.9284 5.2805 | −12.929 | 0.0063 |
| Our DFT code | r2scan+rvv10 | 500 | Pb1Sn1Si4O12 | 13.750 | 24 | −27333.23906 | 3.9999 5.3404 | −12.644 | 0.0049 |
| Our DFT code | r2scan+rvv10 | 500 | Pb1Sn1Si4O12 | 13.759 | 24 | −27333.23909 | 3.9947 5.3307 | −12.660 | 0.0059 |
